# HSE06 under pressure for S1: Mg3TeI10

Its self-consistent runs, the preliminary ones and those for corrections included. Energies and band edges depend on the cutoff and k-points, and different programs and functionals share no zero. A gap that is reported also takes in k-points off these meshes
| Program | Functional | Cutoff (eV) | Cell | Å³/atom | k-points | Energy (eV) | Band edges on its mesh (eV) | Pressure (GPa) | Largest force (eV/Å) |
| --- | --- | --- | --- | --- | --- | --- | --- | --- | --- |
| Our DFT code | r2scan+rvv10 | 500 | Mg6Te2I20 | 37.152 | 26 | −176083.32940 | 4.5857 6.7058 | −0.070 | 0.0017 |
| Our DFT code | r2scan+rvv10 | 500 | Mg6Te2I20 | 37.526 | 26 | −176083.31185 | 4.4595 6.5911 | −0.255 | 0.0013 |
| Our DFT code | r2scan+rvv10 | 500 | Mg6Te2I20 | 37.526 | 26 | −176083.31255 | 4.4529 6.5954 | −0.246 | 0.0016 |
| Our DFT code | r2scan+rvv10 | 500 | Mg6Te2I20 | 37.526 | 26 | −176083.31846 | 4.4652 6.5842 | −0.170 | 0.0016 |
| Our DFT code | r2scan+rvv10 | 500 | Mg6Te2I20 | 37.152 | 26 | −176083.32464 | 4.5857 6.7092 | −0.065 | 0.0018 |
| Our DFT code | r2scan+rvv10 | 500 | Mg6Te2I20 | 37.152 | 26 | −176083.32523 | 4.5825 6.7064 | −0.065 | 0.0014 |
| Our DFT code | r2scan+rvv10 | 500 | Mg6Te2I20 | 37.152 | 26 | −176083.32011 | 4.5916 6.7050 | −0.065 | 0.0011 |
| Our DFT code | r2scan+rvv10 | 500 | Mg6Te2I20 | 36.417 | 26 | −176083.31843 | 4.8410 6.9461 | 0.243 | 0.0015 |
| Our DFT code | r2scan+rvv10 | 500 | Mg6Te2I20 | 37.903 | 26 | −176083.30261 | 4.3364 6.4724 | −0.334 | 0.0017 |
| Our DFT code | r2scan+rvv10 | 500 | Mg6Te2I20 | 36.417 | 26 | −176083.31850 | 4.8412 6.9459 | 0.244 | 0.0015 |
| Our DFT code | r2scan+rvv10 | 500 | Mg6Te2I20 | 37.903 | 26 | −176083.30257 | 4.3362 6.4725 | −0.336 | 0.0016 |
| Our DFT code | hse06 | 500 | Mg6Te2I20 | 37.152 | 4 | −175885.94035 | 4.2865 6.8675 |  |  |
| Our DFT code | r2scan+rvv10 | 500 | Mg6Te2I20 | 36.417 | 7 | −176083.31943 | 4.8413 6.9501 |  |  |
| Our DFT code | r2scan+rvv10 | 500 | Mg6Te2I20 | 37.152 | 7 | −176083.33019 | 4.5858 6.7082 |  |  |
| Our DFT code | r2scan+rvv10 | 500 | Mg6Te2I20 | 37.903 | 7 | −176083.30321 | 4.3363 6.4731 |  |  |
| Our DFT code | hse06 | 500 | Mg6Te2I20 | 36.417 | 4 | −175885.82348 | 4.5358 7.1156 |  |  |
| Our DFT code | hse06 | 500 | Mg6Te2I20 | 37.152 | 4 | −175885.94361 | 4.2836 6.8759 |  |  |
| Our DFT code | hse06 | 500 | Mg6Te2I20 | 37.903 | 4 | −175886.03107 | 4.0384 6.6429 |  |  |
